# Self-consistent phonons for S1: Ba2AuF7

Its self-consistent runs, the preliminary ones and those for corrections included. Energies and band edges depend on the cutoff and k-points, and different programs and functionals share no zero. A gap that is reported also takes in k-points off these meshes
| Program | Functional | Cutoff (eV) | Cell | Å³/atom | k-points | Energy (eV) | Band edges on its mesh (eV) | Pressure (GPa) | Largest force (eV/Å) |
| --- | --- | --- | --- | --- | --- | --- | --- | --- | --- |
| Our DFT code | r2scan+rvv10 | 500 | Ba4Au2F14 | 16.204 | 13 | −61521.89259 | 4.6826 6.9388 | −0.173 | 0.0650 |
| Our DFT code | r2scan+rvv10 | 500 | Ba4Au2F14 | 16.191 | 13 | −61521.89325 | 4.6965 6.9824 | 0.005 | 0.0027 |
| Our DFT code | r2scan+rvv10 | 500 | Ba4Au2F14 | 16.191 | 39 | −61521.89327 | 4.7005 6.9750 | 0.005 | 0.0027 |
| Our DFT code | r2scan+rvv10 | 500 | Ba4Au2F14 | 16.191 | 18 | −61521.89329 | 4.6750 6.9889 | 0.005 | 0.0027 |
| Our DFT code | r2scan+rvv10 | 500 | Ba16Au8F56 | 16.993 | 5 | −246080.26899 | 4.5015 5.7032 | −0.910 | 4.3925 |
| Our DFT code | r2scan+rvv10 | 500 | Ba16Au8F56 | 16.993 | 5 | −246080.89800 | 4.3937 5.8828 | −0.297 | 4.4643 |
| Our DFT code | r2scan+rvv10 | 500 | Ba16Au8F56 | 16.993 | 5 | −246080.50191 | 4.2518 5.8223 | −0.966 | 7.6117 |
| Our DFT code | r2scan+rvv10 | 500 | Ba16Au8F56 | 16.993 | 5 | −246080.51086 | 4.6143 5.1296 | −1.251 | 4.8067 |
| Our DFT code | r2scan+rvv10 | 500 | Ba16Au8F56 | 16.993 | 5 | −246080.95544 | 4.3712 6.2899 | −0.485 | 3.1189 |
| Our DFT code | r2scan+rvv10 | 500 | Ba16Au8F56 | 16.993 | 5 | −246081.95983 | 4.3248 6.0480 | −0.977 | 2.9660 |
| Our DFT code | r2scan+rvv10 | 500 | Ba16Au8F56 | 16.993 | 5 | −246080.41288 | 4.7075 5.6260 | −0.245 | 3.8774 |
| Our DFT code | r2scan+rvv10 | 500 | Ba16Au8F56 | 16.993 | 5 | −246080.31973 | 4.5687 5.9425 | −0.596 | 4.1902 |
| Our DFT code | r2scan+rvv10 | 500 | Ba16Au8F56 | 16.993 | 5 | −246080.29283 | 4.3557 6.0560 | 0.031 | 5.1185 |
| Our DFT code | r2scan+rvv10 | 500 | Ba16Au8F56 | 16.993 | 5 | −246080.08332 | 4.5397 6.0000 | −0.981 | 4.9491 |
| Our DFT code | r2scan+rvv10 | 500 | Ba16Au8F56 | 16.993 | 5 | −246080.49228 | 4.4003 5.5821 | −0.578 | 4.0046 |
| Our DFT code | r2scan+rvv10 | 500 | Ba16Au8F56 | 16.993 | 5 | −246079.96477 | 4.7345 5.9141 | 0.237 | 5.4869 |
| Our DFT code | r2scan+rvv10 | 500 | Ba16Au8F56 | 16.993 | 5 | −246079.33430 | 4.4930 5.7926 | −0.796 | 3.6107 |
| Our DFT code | r2scan+rvv10 | 500 | Ba16Au8F56 | 16.993 | 5 | −246081.39752 | 4.2788 5.6514 | −0.389 | 5.0116 |
